# A search for the first reaction for S2: Co12PbO19

Its self-consistent runs, the preliminary ones and those for corrections included. Energies and band edges depend on the cutoff and k-points, and different programs and functionals share no zero
| Program | Functional | Cutoff (eV) | Cell | Å³/atom | k-points | Energy (eV) | Pressure (GPa) | Largest force (eV/Å) |
| --- | --- | --- | --- | --- | --- | --- | --- | --- |
| VASP | r2scan+rvv10 (spin) | 500 | Co4O6 | 8.434 | 13 | −103.94395 |  | 0.3166 |
| VASP | r2scan+rvv10 | 600 | Co4O6 | 8.364 | 10 | −104.12758 | 0.120 | 0.0287 |
| VASP | r2scan+rvv10 (spin) | 500 | Co4O6 | 9.544 | 24 | −101.66636 |  | 0.4115 |
| VASP | r2scan+rvv10 (spin) | 500 | Co4O6 | 9.544 | 24 | −101.30517 |  | 1.1535 |
| VASP | r2scan+rvv10 | 500 | Co4O6 | 8.364 | 13 | −103.95457 |  | 0.0337 |
| VASP | r2scan+rvv10 (spin) | 500 | Co4O6 | 9.544 | 24 | −101.03209 |  | 0.8519 |
| VASP | r2scan+rvv10 | 600 | Co4O6 | 8.364 | 40 | −104.12726 | 0.151 | 0.0310 |
| VASP | r2scan+rvv10 (spin) | 500 | Pb2O2 | 21.230 | 15 | −127.69111 |  | 0.1246 |
| VASP | r2scan+rvv10 | 600 | Pb2O2 | 19.863 | 9 | −127.71698 | 0.051 | 0.0001 |
| VASP | r2scan+rvv10 | 600 | Pb2O2 | 19.863 | 39 | −127.71954 | 0.023 | 0.0108 |
| VASP | r2scan+rvv10 | 600 | O1H2 | 650.000 | 1 | −15.06425 | −0.002 | 0.0013 |
| VASP | r2scan+rvv10 | 600 | O1H2 | 650.000 | 1 | −15.06426 | −0.002 | 0.0012 |
| VASP | r2scan+rvv10 (spin) | 500 | H24O12 | 7.553 | 6 | −189.25167 |  | 0.1471 |
| VASP | r2scan+rvv10 | 600 | H24O12 | 7.623 | 6 | −189.36404 | 0.038 | 0.0118 |
| VASP | r2scan+rvv10 | 600 | H24O12 | 7.623 | 16 | −189.36405 | −0.232 | 0.0119 |
| VASP | r2scan+rvv10 (spin) | 500 | H24O12 | 7.799 | 6 | −189.14530 |  | 0.1302 |
| VASP | r2scan+rvv10 | 600 | H24O12 | 7.701 | 6 | −189.29032 | 0.011 | 0.0062 |
| VASP | r2scan+rvv10 | 600 | H24O12 | 7.701 | 18 | −189.29003 | −0.193 | 0.0065 |
| VASP | r2scan+rvv10 (spin) | 500 | H8O4 | 6.227 | 12 | −63.04217 |  | 0.1829 |
| VASP | r2scan+rvv10 | 600 | H8O4 | 6.064 | 12 | −63.09340 | 0.126 | 0.0226 |
| VASP | r2scan+rvv10 | 600 | H8O4 | 6.064 | 40 | −63.09294 | −0.169 | 0.0225 |
| VASP | r2scan+rvv10 (spin) | 500 | Co1H1O2 | 7.571 | 28 | −32.50948 |  | 1.8573 |
| VASP | r2scan+rvv10 (spin) | 600 | Co1H1O2 | 8.553 | 35 | −33.01757 | −0.004 | 0.0066 |
| VASP | r2scan+rvv10 (spin) | 600 | Co1H1O2 | 8.553 | 88 | −33.01748 | −0.021 | 0.0069 |
| VASP | r2scan+rvv10 | 500 | Co1H1O2 | 8.553 | 35 | −33.55993 |  | 1.7648 |
| VASP | r2scan+rvv10 (spin) | 500 | Co1H1O2 | 8.553 | 35 | −32.98248 |  | 0.0087 |
| VASP | r2scan+rvv10 (spin) | 500 | Co2H2O4 | 8.553 | 42 | −66.10674 |  | 0.3560 |
| VASP | r2scan+rvv10 (spin) | 500 | Co2H2O4 | 8.553 | 20 | −65.63013 |  | 0.3560 |
| VASP | r2scan+rvv10 (spin) | 500 | Co2H2O4 | 8.553 | 46 | −66.12524 |  | 0.3612 |
| VASP | r2scan+rvv10 (spin) | 500 | Co4H4O8 | 8.553 | 28 | −132.17976 |  | 0.3041 |
| VASP | r2scan+rvv10 (spin) | 500 | Co4H4O8 | 8.553 | 21 | −132.23043 |  | 0.3729 |
| VASP | r2scan+rvv10 | 600 | Co1H1O2 | 7.530 | 28 | −34.01407 | −0.303 | 0.0110 |
| VASP | r2scan+rvv10 | 600 | Co1H1O2 | 7.530 | 98 | −34.01353 | −0.326 | 0.0112 |
| VASP | r2scan+rvv10 (spin) | 500 | Co1H1O2 | 7.530 | 58 | −32.47989 |  | 2.1723 |
| VASP | r2scan+rvv10 (spin) | 500 | Co2H2O4 | 7.530 | 73 | −67.94159 |  | 0.0115 |
| VASP | r2scan+rvv10 (spin) | 500 | Co1H1O2 | 7.530 | 60 | −32.48057 |  | 2.1253 |
| VASP | r2scan+rvv10 (spin) | 500 | Co2H2O4 | 7.530 | 30 | −67.94264 |  | 0.0123 |
| VASP | r2scan+rvv10 (spin) | 500 | Co2H2O4 | 7.530 | 78 | −67.94186 |  | 0.0142 |
| VASP | r2scan+rvv10 (spin) | 600 | Co1H1O2 | 8.552 | 35 | −33.01742 | −0.009 | 0.0084 |
| VASP | r2scan+rvv10 (spin) | 600 | Co1H1O2 | 8.552 | 72 | −33.01736 | −0.024 | 0.0087 |
| VASP | r2scan+rvv10 (spin) | 500 | Co2H2O4 | 7.572 | 16 | −65.03066 |  | 1.9438 |
| VASP | r2scan+rvv10 (spin) | 600 | Co2H2O4 | 7.514 | 20 | −68.01345 | 0.243 | 0.0090 |
| VASP | r2scan+rvv10 (spin) | 600 | Co2H2O4 | 7.516 | 20 | −68.01338 | 0.198 | 0.0088 |
| VASP | r2scan+rvv10 (spin) | 500 | Co2H2O4 | 8.575 | 24 | −65.80000 |  | 1.4813 |
| VASP | r2scan+rvv10 (spin) | 500 | Co2H2O4 | 8.575 | 24 | −65.48141 |  | 1.8120 |
| VASP | r2scan+rvv10 | 500 | Co2H2O4 | 7.514 | 16 | −67.92664 |  | 0.0352 |
| VASP | r2scan+rvv10 (spin) | 500 | Co4H4O8 | 8.575 | 36 | −131.96914 |  | 1.0374 |
| VASP | r2scan+rvv10 (spin) | 500 | Co2H2O4 | 8.575 | 28 | −65.79916 |  | 1.4817 |
| VASP | r2scan+rvv10 (spin) | 600 | Co2H2O4 | 8.557 | 14 | −66.02972 | −0.021 | 0.0009 |
| VASP | r2scan+rvv10 | 600 | Co2H2O4 | 7.514 | 48 | −68.01266 | 0.181 | 0.0090 |
| VASP | r2scan+rvv10 (spin) | 600 | Co2H2O4 | 8.557 | 42 | −66.03139 | −0.103 | 0.0016 |
